# The study of a defect for S1: Ca2Sn5I2O6

Its self-consistent runs, the preliminary ones and those for corrections included. Energies and band edges depend on the cutoff and k-points, and different programs and functionals share no zero. A gap that is reported also takes in k-points off these meshes
| Program | Functional | Cutoff (eV) | Cell | Å³/atom | k-points | Energy (eV) | Band edges on its mesh (eV) | Pressure (GPa) | Largest force (eV/Å) |
| --- | --- | --- | --- | --- | --- | --- | --- | --- | --- |
| Our DFT code | r2scan+rvv10 | 500 | Ca4Sn10O12I4 | 23.556 | 10 | −104594.59546 | 6.0333 7.9902 | −0.205 | 0.0683 |
| Our DFT code | r2scan+rvv10 | 500 | Ca4Sn10O12I4 | 23.397 | 10 | −104594.60013 | 6.1295 8.0680 | 0.000 | 0.0010 |
| Our DFT code | r2scan+rvv10 | 500 | Ca4Sn10O12I4 | 23.397 | 31 | −104594.60090 | 6.1194 8.0681 | −0.001 | 0.0025 |
| Our DFT code | r2scan (the frozen core as stored) | 500 | Ca4Sn10O12I4 | 23.397 | 10 | −104628.61972 | 6.1454 8.1205 | 0.847 | 0.0213 |
| Our DFT code | r2scan (the frozen core as stored) | 500 | Ca4Sn10O12I4 | 23.397 | 31 | −104628.62049 | 6.1355 8.1206 | 0.846 | 0.0207 |
| Our DFT code | r2scan (the frozen core as stored) | 500 | Ca4Sn10O12I4 | 23.397 | 31 | −104628.62049 | 6.1355 8.1206 |  |  |
| Our DFT code | hse06 (the frozen core as stored) | 500 | Ca4Sn10O12I4 | 23.397 | 6 | −104448.19330 | 5.8676 8.2689 |  |  |
| Our DFT code | r2scan (the frozen core as stored) | 500 | Ca4Sn10O12I4 | 23.397 | 19 | −104628.62039 | 6.1355 8.1206 | 0.846 | 0.0208 |
| VASP | r2scan | 420 | Ca4Sn10O12I4 | 23.397 | 19 | −497.35549 |  | 0.376 | 0.1393 |
| VASP | r2scan+rvv10 | 420 | Ca4Sn10O12I4 | 23.397 | 19 | −489.20980 |  | −0.397 | 0.1567 |
| Our DFT code | r2scan | 500 | Ca4Sn10O12I4 | 23.397 | 10 | −104628.65243 | 6.1460 8.1200 | 0.843 | 0.0223 |
| Our DFT code | r2scan | 500 | Ca4Sn10O12I4 | 23.397 | 31 | −104628.65320 | 6.1361 8.1201 | 0.842 | 0.0218 |
| Our DFT code | r2scan | 500 | Ca4Sn10O12I4 | 23.397 | 10 | −104628.65243 | 6.1460 8.1200 |  |  |
| Our DFT code | r2scan | 500 | Ca4Sn10O12I4 | 23.397 | 19 | −104628.65311 | 6.1361 8.1201 |  |  |
| VASP | r2scan+rvv10 | 420 | Ca1 | 43.109 | 56 | −6.74479 |  | −0.135 | 0.0000 |
| VASP | r2scan+rvv10 | 420 | I4 | 44.250 | 32 | −97.33622 |  | −0.621 | 0.0293 |
| VASP | r2scan+rvv10 | 420 | Sn2 | 35.394 | 35 | −48.67531 |  | −0.594 | 0.0000 |
| Our DFT code | r2scan+rvv10 (spin) | 500 | Sn3I6 | 40.501 | 11 | −63270.26260 | 5.3263 7.3470 | −0.722 | 0.0424 |
| Our DFT code | r2scan+rvv10 | 500 | Sn3I6 | 38.307 | 11 | −63270.32169 | 6.0139 8.1410 | −0.026 | 0.0227 |
| Our DFT code | r2scan+rvv10 | 500 | Sn3I6 | 38.248 | 11 | −63270.32194 | 6.0311 8.1725 | 0.009 | 0.0113 |
| Our DFT code | r2scan+rvv10 | 500 | Sn3I6 | 38.248 | 36 | −63270.31049 | 6.0285 7.9532 | 0.031 | 0.0193 |
| Our DFT code | r2scan+rvv10 (spin) | 500 | Ca4Sn4O12 | 12.385 | 12 | −38269.66771 | 8.3041 11.5544 | −1.561 | 0.0320 |
| Our DFT code | r2scan+rvv10 | 500 | Ca4Sn4O12 | 12.263 | 10 | −38269.67962 | 8.4046 11.7758 | 0.080 | 0.0088 |
| Our DFT code | r2scan+rvv10 | 500 | Ca4Sn4O12 | 12.263 | 36 | −38269.68009 | 8.4497 11.7758 | 0.083 | 0.0089 |
| Our DFT code | r2scan+rvv10 (spin) | 500 | Sn2I4 | 43.615 | 10 | −42180.18111 | 4.3286 6.4916 | −0.607 | 0.0315 |
| Our DFT code | r2scan+rvv10 | 500 | Sn2I4 | 40.651 | 10 | −42180.22674 | 5.3782 7.3437 | 0.015 | 0.0063 |
| Our DFT code | r2scan+rvv10 | 500 | Sn2I4 | 40.659 | 10 | −42180.22695 | 5.3848 7.3569 | 0.004 | 0.0018 |
| Our DFT code | r2scan+rvv10 | 500 | Sn2I4 | 40.659 | 24 | −42180.23122 | 5.3847 7.3569 | −0.005 | 0.0061 |
| Our DFT code | r2scan+rvv10 (spin) | 500 | Sn2O4 | 12.091 | 24 | −14347.62643 | 8.8594 10.6065 | −1.391 | 0.0435 |
| Our DFT code | r2scan+rvv10 | 500 | Sn2O4 | 12.001 | 15 | −14347.62801 | 8.9726 10.7883 | −0.029 | 0.0002 |
| Our DFT code | r2scan+rvv10 | 500 | Sn2O4 | 12.001 | 64 | −14347.62949 | 8.9719 10.7881 | −0.003 | 0.0011 |
| Our DFT code | r2scan+rvv10 (spin) | 500 | O6Sn4 | 16.848 | 15 | −27557.26517 | 7.1743 9.9041 | −0.973 | 0.0918 |
| Our DFT code | r2scan+rvv10 | 500 | O6Sn4 | 16.763 | 9 | −27557.27558 | 7.2850 9.9620 | 0.035 | 0.0023 |
| Our DFT code | r2scan+rvv10 | 500 | O6Sn4 | 16.769 | 9 | −27557.27562 | 7.2778 9.9552 | −0.002 | 0.0064 |
| Our DFT code | r2scan+rvv10 | 500 | O6Sn4 | 16.769 | 43 | −27557.27544 | 7.2778 9.9553 | −0.001 | 0.0065 |
| Our DFT code | r2scan+rvv10 (spin) | 500 | Sn12O16 | 16.790 | 8 | −81535.82529 | 8.0799 9.8640 | −1.527 | 0.0842 |
| Our DFT code | r2scan+rvv10 | 500 | Sn12O16 | 16.440 | 7 | −81535.87042 | 8.4180 10.2381 | −0.012 | 0.0203 |
| Our DFT code | r2scan+rvv10 | 500 | Sn12O16 | 16.440 | 18 | −81535.87223 | 8.3937 10.2381 | −0.011 | 0.0193 |
| Our DFT code | r2scan+rvv10 (spin) | 500 | Ca1I2 | 42.651 | 17 | −16878.33251 | 3.1676 7.3748 | −0.488 | 0.0075 |
| Our DFT code | r2scan+rvv10 | 500 | Ca1I2 | 40.125 | 12 | −16878.34811 | 3.9786 7.9467 | 0.020 | 0.0020 |
| Our DFT code | r2scan+rvv10 | 500 | Ca1I2 | 40.152 | 12 | −16878.34815 | 3.9668 7.9391 | 0.002 | 0.0031 |
| Our DFT code | r2scan+rvv10 | 500 | Ca1I2 | 40.152 | 54 | −16878.34897 | 3.9664 7.8940 | −0.003 | 0.0028 |
| Our DFT code | r2scan+rvv10 (spin) | 500 | Ca8I12O2 | 32.302 | 6 | −106055.00402 | 5.9029 9.7058 | −0.985 | 0.0515 |
| Our DFT code | r2scan+rvv10 | 500 | Ca8I12O2 | 31.158 | 4 | −106055.08624 | 6.3195 10.1155 | 0.002 | 0.0040 |
| Our DFT code | r2scan+rvv10 | 500 | Ca8I12O2 | 31.158 | 12 | −106055.09045 | 6.3191 10.0806 | −0.001 | 0.0055 |
| Our DFT code | r2scan+rvv10 (spin) | 500 | Ca4I4O2 | 29.742 | 11 | −38542.43640 | 4.9418 8.9414 | −0.443 | 0.0435 |
| Our DFT code | r2scan+rvv10 | 500 | Ca4I4O2 | 29.440 | 8 | −38542.44213 | 5.0516 9.0769 | −0.129 | 0.0144 |
| Our DFT code | r2scan+rvv10 | 500 | Ca4I4O2 | 29.440 | 34 | −38542.44367 | 5.0513 9.0769 | −0.131 | 0.0140 |

Its other runs
| Program | Run | Functional | Cutoff or basis | Atoms | k-mesh | Charge | Energy (eV) | Levels round the gap (eV) |
| --- | --- | --- | --- | --- | --- | --- | --- | --- |
| VASP | supercell | pbesol | 300 eV | 60 | one point |  | −338.85863 | 2.369 2.459 4.438 4.452 |
| VASP | supercell | pbesol | 300 eV | 61 | one point | -1 | −336.72623 | 2.945 3.113 4.720 4.795 |
| VASP | supercell | pbesol | 300 eV | 61 | one point | -1 | −336.72673 | 2.905 3.106 4.726 4.797 |
| VASP | supercell | pbesol | 300 eV | 61 | one point | +1 | −343.66827 | 2.671 2.865 4.127 4.707 |
| VASP | supercell | pbesol | 300 eV | 61 | one point | +1 | −343.22026 | 2.680 2.848 4.234 4.824 |
| VASP | supercell | pbesol | 300 eV | 61 | one point | +1 | −342.47942 | 2.676 2.750 3.946 4.577 |
| VASP | supercell | pbesol | 300 eV | 61 | one point | +1 | −343.26780 | 2.720 2.862 3.709 4.687 |
| VASP | supercell | pbesol | 300 eV | 61 | one point | +1 | −342.54287 | 2.821 2.930 3.356 4.692 |
| VASP | supercell | pbesol | 300 eV | 61 | one point | +1 | −342.31981 | 2.868 3.113 4.662 4.843; 2.695 2.854 3.038 3.237 |
| VASP | supercell | pbesol | 300 eV | 61 | one point | +3 | −349.52930 | 2.670 2.759 3.068 4.072 |
| VASP | supercell | pbesol | 300 eV | 61 | one point | +3 | −349.27278 | 2.682 2.756 3.631 4.069 |
| VASP | supercell | pbesol | 300 eV | 61 | one point | +3 | −348.65063 | 2.629 2.745 3.377 3.813 |
| VASP | supercell | pbesol | 300 eV | 61 | one point | +3 | −348.34259 | 2.711 2.831 3.446 3.685 |
| VASP | supercell | pbesol | 300 eV | 61 | one point | +3 | −348.87717 | 2.703 2.830 3.228 4.071 |
| VASP | supercell | pbesol | 300 eV | 61 | one point |  | −339.91469 | 2.789 3.034 4.765 4.838; 2.752 2.805 3.316 4.771 |
| VASP | supercell | pbesol | 300 eV | 61 | one point |  | −339.99445 | 2.964 3.305 4.691 4.799; 2.681 2.985 3.689 4.697 |
| VASP | supercell | pbesol | 300 eV | 61 | one point | +2 | −346.59007 | 2.689 2.869 4.159 4.742; 2.671 2.719 2.958 4.172 |
| VASP | supercell | pbesol | 300 eV | 61 | one point | +2 | −346.58698 | 2.687 2.876 4.146 4.748; 2.665 2.724 2.970 4.159 |
| VASP | supercell | r2scan+rvv10 | 420 eV | 60 | one point |  | −978.57149 | 3.175 3.266 5.468 5.479 |
| VASP | supercell | r2scan+rvv10 | 420 eV | 61 | one point | -1 | −998.08792 | 3.704 3.953 5.766 5.822 |
| VASP | supercell | r2scan+rvv10 | 420 eV | 61 | one point | +1 | −1006.72407 | 3.493 3.689 5.336 5.764 |
| VASP | supercell | r2scan+rvv10 | 420 eV | 61 | one point | +3 | −1014.30579 | 3.513 3.615 4.061 5.327 |
| VASP | supercell | r2scan+rvv10 | 420 eV | 61 | one point |  | −1002.18234 | 3.791 4.029 5.727 5.843; 3.474 3.815 4.914 5.733 |
| VASP | supercell | r2scan+rvv10 | 420 eV | 61 | one point | +2 | −1010.48940 | 3.501 3.648 5.365 5.792; 3.496 3.566 3.834 5.381 |
